# Phonons of CaO in DFT: BaCaPb4Br2O5

Calculated with VASP (r²SCAN+rVV10) and phonopy.

## The displacements

| Run | Atom | Displacement (Å) | Energy above the undisplaced cell (meV) | Restoring force over displacement (eV/Å²) | Electronic steps |
| --- | --- | --- | --- | --- | --- |
| 1 | O 1 | 0.0000 0.0141 0.0141 | 1.41 | 7.443 | 13 |
| 2 | Ca 28 | 0.0000 0.0141 0.0141 | 1.78 | 9.282 | 13 |
| 3 | O 1 | 0.0000 −0.0141 −0.0141 | 1.41 | 7.440 | 13 |
| 4 | Ca 28 | 0.0000 −0.0141 −0.0141 | 1.78 | 9.263 | 12 |

## The run that the report quotes

```
DAV:   7    -0.648111032480E+03   -0.20461E-04   -0.86204E-04   832   0.121E-01    0.386E-01
DAV:   8    -0.648111034876E+03   -0.23960E-05   -0.32899E-05   736   0.219E-02    0.366E-01
DAV:   9    -0.648111022801E+03    0.12075E-04   -0.22046E-05   808   0.191E-02    0.187E-01
DAV:  10    -0.648111049652E+03   -0.26851E-04   -0.14740E-04   848   0.419E-02    0.303E-01
DAV:  11    -0.648111045876E+03    0.37763E-05   -0.18104E-05   784   0.227E-02    0.179E-01
DAV:  12    -0.648111045726E+03    0.14985E-06   -0.18103E-05   744   0.144E-02    0.729E-02
DAV:  13    -0.648111046342E+03   -0.61555E-06   -0.82845E-07   424   0.747E-03
   1 F= -.64811105E+03 E0= -.64811105E+03  d E =-.608619E-40
```

```
  FREE ENERGIE OF THE ION-ELECTRON SYSTEM (eV)
  ---------------------------------------------------
  free  energy   TOTEN  =      -648.11104634 eV

  energy  without entropy=     -648.11104634  energy(sigma->0) =     -648.11104634
 POSITION                                       TOTAL-FORCE (eV/Angst)
 -----------------------------------------------------------------------------------
      2.38845      2.38845      2.38845        -0.007357     -0.004797     -0.004797
      2.38845      4.77691      4.77691         0.000100      0.014484      0.014484
      2.38845      7.16536      7.16536         0.007353     -0.004680     -0.004680
      4.77691      2.38845      4.77691         0.000000      0.010282      0.014555
      4.77691      4.77691      7.16536         0.000000      0.014365      0.013236
      4.77691      7.16536      9.55381         0.000000     -0.007736     -0.008160
      7.16536      2.38845      7.16536         0.000122      0.002637      0.002666
      7.16536      4.77691      9.55381        -0.004726      0.000342     -0.003325
      7.16536      7.16536     11.94227         0.004853     -0.003276      0.000020
      4.77691      4.77691      2.38845         0.000000      0.014555      0.010282
      4.77691      7.16536      4.77691         0.000000      0.013236      0.014365
      4.77691      9.55381      7.16536         0.000000     -0.008160     -0.007736
      7.16536      4.77691      4.77691        -0.000100      0.014484      0.014484
      7.16536      7.16536      7.16536        -0.007353     -0.004680     -0.004680
      7.16536      9.55381      9.55381         0.007357     -0.004797     -0.004797
      9.55381      4.77691      7.16536        -0.004853      0.000020     -0.003276
      9.55381      7.16536      9.55381        -0.000122      0.002666      0.002637
      9.55381      9.55381     11.94227         0.004726     -0.003325      0.000342
      7.16536      7.16536      2.38845         0.000122      0.002666      0.002637
      7.16536      9.55381      4.77691        -0.004726     -0.003325      0.000342
      7.16536     11.94227      7.16536         0.004853      0.000020     -0.003276
      9.55381      7.16536      4.77691        -0.004853     -0.003276      0.000020
      9.55381      9.55381      7.16536        -0.000122      0.002637      0.002666
      9.55381     11.94227      9.55381         0.004726      0.000342     -0.003325
     11.94227      7.16536      7.16536         0.000000      0.001580      0.001580
     11.94227      9.55381      9.55381         0.000000      0.001392      0.001392
     11.94227     11.94227     11.94227         0.000000     -0.004193     -0.004193
      4.77691      4.79105      4.79105         0.000000     -0.131265     -0.131265
      4.77691      7.16536      7.16536         0.000000      0.031278      0.031278
      4.77691      2.38845      2.38845         0.000000      0.030309      0.030309
      7.16536      4.77691      7.16536         0.021461     -0.006014      0.009330
      7.16536      7.16536      9.55381        -0.000139      0.003250      0.003297
      7.16536      2.38845      4.77691        -0.021294      0.009468     -0.005897
      2.38845      4.77691      2.38845         0.021294     -0.005897      0.009468
      2.38845      7.16536      4.77691        -0.021461      0.009330     -0.006014
      2.38845      2.38845      0.00000         0.000139      0.003297      0.003250
      7.16536      7.16536      4.77691         0.021461      0.009330     -0.006014
      7.16536      9.55381      7.16536        -0.000139      0.003297      0.003250
      7.16536      4.77691      2.38845        -0.021294     -0.005897      0.009468
      9.55381      7.16536      7.16536         0.003699     -0.000533     -0.000533
      9.55381      9.55381      9.55381        -0.003526     -0.000496     -0.000496
      9.55381      4.77691      4.77691        -0.000054      0.001124      0.001124
      4.77691      7.16536      2.38845         0.000000     -0.011890     -0.011847
      4.77691      9.55381      4.77691         0.000000      0.010579      0.000890
      4.77691      4.77691      0.00000         0.000000      0.001079      0.010348
      2.38845      2.38845      4.77691         0.021294      0.009468     -0.005897
      2.38845      4.77691      7.16536        -0.021461     -0.006014      0.009330
      2.38845      0.00000      2.38845         0.000139      0.003250      0.003297
      4.77691      2.38845      7.16536         0.000000     -0.011847     -0.011890
      4.77691      4.77691      9.55381         0.000000      0.000890      0.010579
      4.77691      0.00000      4.77691         0.000000      0.010348      0.001079
      0.00000      2.38845      2.38845         0.003526     -0.000496     -0.000496
      0.00000      4.77691      4.77691         0.000054      0.001124      0.001124
      0.00000      0.00000      0.00000        -0.003699     -0.000533     -0.000533
 -----------------------------------------------------------------------------------
    total drift:                                0.000001      0.004524      0.004524
```

## Frequencies at the wave vectors that the supercell holds, in THz

(−0.333, 0.000, 0.000): 4.90 4.90 9.09 9.40 9.40 15.87

(−0.333, −0.333, 0.000): 5.26 5.26 8.51 9.14 9.14 13.64

(−0.333, −0.333, 0.333): 6.00 8.20 9.05 9.55 10.86 12.49

Further known sources of error: the mesh of k-points or wave vectors.
